# More states and competing phases in DFT: Cd5Bi6PbO18F6

DFT here is VASP in r²SCAN+rVV10.

F3, as DFT relaxed it:
P1; a 5.520, b 7.772, c 12.972, α 89.1, β 79.9, γ 82.5
Cd 0.465 0.266 0.798
Cd 0.539 0.144 0.526
Cd 0.086 0.209 0.371
Cd 0.257 0.250 0.072
Cd 0.634 0.022 0.237
Bi 0.834 0.048 0.968
Bi 0.434 0.737 0.822
Bi 0.980 0.427 0.624
Bi 0.036 0.816 0.400
Bi 0.025 0.990 0.666
Bi 0.244 0.804 0.112
Pb 0.885 0.480 0.918
O 0.583 0.678 0.959
O 0.206 0.533 0.813
O 0.105 0.830 0.951
O 0.619 0.299 0.976
O 0.780 0.040 0.384
O 0.276 0.914 0.279
O 0.711 0.009 0.830
O 0.717 0.495 0.773
O 0.606 0.509 0.277
O 0.177 0.997 0.498
O 0.492 0.676 0.490
O 0.980 0.050 0.114
O 0.772 0.392 0.253
O 0.238 0.216 0.670
O 0.517 0.991 0.076
O 0.111 0.218 0.915
O 0.772 0.209 0.645
O 0.435 0.627 0.579
F 0.334 0.277 0.232
F 0.884 0.756 0.244
F 0.031 0.510 0.063
F 0.299 0.358 0.461
F 0.724 0.873 0.604
F 0.810 0.395 0.473
Cd has 6 or 7 O/F at 2.16–2.61 Å; Bi has 3 to 6 O/F at 2.07–2.59 Å; Pb has 6 O/F at 2.11–2.24 Å; O–O contacts of 1.21 Å.

The relaxation of F3 on the coarser k-mesh, printed by the script:
step   energy/eV  volume/Å³  force/(eV/Å)  pressure/GPa  cycles
   1  -672.18696    545.487        0.5961         1.942      23
   2  -672.16912    535.317        0.6077         2.779      14
   3  -672.30813    543.586        0.0946         0.222      14
   4  -672.31382    543.384        0.0641        -0.111      12
   5  -672.31647    542.694        0.1222        -0.133      13
   6  -672.31786    542.382        0.1029        -0.085      13
   7   -672.3188    541.857        0.2407        -0.019      14
   8  -672.31942    542.248        0.0451         0.024      13
   9  -672.31972    543.301        0.0382         -0.07      13

VASP's OSZICAR for F3, on the final 4×3×2 k-mesh:
       N       E                     dE             d eps       ncg     rms          rms(c)
DAV:   1     0.727474983071E+04    0.72747E+04   -0.16040E+05 14304   0.278E+03
DAV:   2     0.138133885196E+04   -0.58934E+04   -0.55592E+04 13304   0.109E+03
DAV:   3    -0.376094085437E+03   -0.17574E+04   -0.16383E+04 15720   0.598E+02
DAV:   4    -0.768420009141E+03   -0.39233E+03   -0.37487E+03 20376   0.317E+02
DAV:   5    -0.797480301203E+03   -0.29060E+02   -0.28309E+02 20272   0.104E+02
DAV:   6    -0.799014237966E+03   -0.15339E+01   -0.15178E+01 20608   0.220E+01    0.475E+01
DAV:   7    -0.678092494425E+03    0.12092E+03   -0.25775E+01 16880   0.682E+01    0.401E+01
DAV:   8    -0.671335807566E+03    0.67567E+01   -0.70447E+01 22104   0.491E+01    0.312E+01
DAV:   9    -0.672021462088E+03   -0.68565E+00   -0.10347E+01 17464   0.203E+01    0.221E+01
DAV:  10    -0.673423582505E+03   -0.14021E+01   -0.48908E+00 20112   0.172E+01    0.122E+01
DAV:  11    -0.672395866303E+03    0.10277E+01   -0.21212E+00 19352   0.142E+01    0.347E+00
DAV:  12    -0.672325447567E+03    0.70419E-01   -0.11668E+00 21568   0.624E+00    0.870E-01
DAV:  13    -0.672326630456E+03   -0.11829E-02   -0.88396E-02 18888   0.167E+00    0.686E-01
DAV:  14    -0.672326711716E+03   -0.81260E-04   -0.11617E-02 19248   0.798E-01    0.270E-01
DAV:  15    -0.672328307952E+03   -0.15962E-02   -0.45610E-03 19504   0.450E-01    0.174E-01
DAV:  16    -0.672328338580E+03   -0.30628E-04   -0.19864E-03 19856   0.397E-01    0.120E-01
DAV:  17    -0.672328457994E+03   -0.11941E-03   -0.50838E-04 17872   0.168E-01    0.521E-02
DAV:  18    -0.672328464887E+03   -0.68934E-05   -0.34031E-04 20056   0.146E-01    0.451E-02
DAV:  19    -0.672328438085E+03    0.26802E-04   -0.81778E-05 15264   0.101E-01    0.163E-02
DAV:  20    -0.672328432918E+03    0.51666E-05   -0.23266E-05 10312   0.436E-02
   1 F= -.67232843E+03 E0= -.67232843E+03  d E =-.532310E-47  mag=     4.0000

S196, as DFT relaxed it:
P1; a 5.583, b 7.895, c 12.868, α 91.9, β 102.3, γ 90.6
Cd 0.411 0.728 0.200
Cd 0.488 0.897 0.474
Cd 0.085 0.778 0.659
Cd 0.221 0.761 0.922
Cd 0.628 0.914 0.769
Bi 0.870 0.513 0.072
Bi 0.407 0.245 0.207
Bi 0.000 0.558 0.352
Bi 0.009 0.164 0.599
Bi 0.909 0.982 0.338
Bi 0.316 0.205 0.917
Pb 0.838 0.013 0.067
O 0.062 0.127 0.237
O 0.191 0.485 0.209
O 0.159 0.176 0.053
O 0.677 0.129 0.404
O 0.778 0.958 0.619
O 0.276 0.043 0.707
O 0.631 0.961 0.193
O 0.717 0.530 0.216
O 0.720 0.352 0.819
O 0.166 0.053 0.479
O 0.653 0.484 0.515
O 0.640 0.380 0.726
O 0.173 0.791 0.321
O 0.527 0.972 0.930
O 0.046 0.790 0.068
O 0.749 0.761 0.388
O 0.632 0.254 0.055
O 0.476 0.389 0.497
F 0.387 0.681 0.780
F 0.893 0.696 0.782
F 0.267 0.687 0.538
F 0.180 0.484 0.953
F 0.549 0.691 0.042
F 0.989 0.011 0.874
Cd has 5 to 7 O/F at 2.14–2.46 Å; Bi has 3 to 6 O/F at 2.04–2.60 Å; Pb has 6 O at 2.12–2.42 Å; O–O contacts of 1.21 Å.

The relaxation of S196 on the coarser k-mesh, printed by the script:
step   energy/eV  volume/Å³  force/(eV/Å)  pressure/GPa  cycles
   1  -671.80889    554.883         0.614         1.822      22
   2  -671.77947    543.849        0.6172         2.886      14
   3  -671.91312    554.515        0.2191         0.581      26
   4  -671.92226    554.706        0.1151        -0.149      12
   5  -671.93055    554.803        0.0718        -0.179      12
   6  -671.93221     554.58        0.0412        -0.076      13
   7  -671.93329    554.071        0.0478        -0.023      13
   8  -671.93433    553.791        0.0841        -0.041      13
   9  -671.93484    553.684        0.1024        -0.068      13
  10  -671.93535    553.678        0.0214        -0.029      13

VASP's OSZICAR for S196, on the final 4×3×2 k-mesh:
       N       E                     dE             d eps       ncg     rms          rms(c)
DAV:   1     0.723359569082E+04    0.72336E+04   -0.16078E+05 14288   0.275E+03
DAV:   2     0.136519175647E+04   -0.58684E+04   -0.55316E+04 13368   0.109E+03
DAV:   3    -0.381474287403E+03   -0.17467E+04   -0.16299E+04 15880   0.596E+02
DAV:   4    -0.768250982400E+03   -0.38678E+03   -0.36911E+03 20276   0.313E+02
DAV:   5    -0.797441285108E+03   -0.29190E+02   -0.28415E+02 20352   0.104E+02
DAV:   6    -0.799012581013E+03   -0.15713E+01   -0.15533E+01 20560   0.222E+01    0.484E+01
DAV:   7    -0.677911159583E+03    0.12110E+03   -0.25905E+01 16864   0.680E+01    0.408E+01
DAV:   8    -0.671106922611E+03    0.68042E+01   -0.73515E+01 21984   0.505E+01    0.317E+01
DAV:   9    -0.671664348914E+03   -0.55743E+00   -0.10902E+01 17488   0.212E+01    0.224E+01
DAV:  10    -0.673125980103E+03   -0.14616E+01   -0.47988E+00 20080   0.171E+01    0.128E+01
DAV:  11    -0.671993051731E+03    0.11329E+01   -0.22998E+00 19536   0.145E+01    0.352E+00
DAV:  12    -0.671927013377E+03    0.66038E-01   -0.12562E+00 21328   0.635E+00    0.102E+00
DAV:  13    -0.671925256561E+03    0.17568E-02   -0.89823E-02 19184   0.176E+00    0.757E-01
DAV:  14    -0.671925084012E+03    0.17255E-03   -0.12454E-02 19072   0.878E-01    0.261E-01
DAV:  15    -0.671926564452E+03   -0.14804E-02   -0.56880E-03 19696   0.504E-01    0.191E-01
DAV:  16    -0.671926554300E+03    0.10152E-04   -0.28205E-03 19872   0.426E-01    0.126E-01
DAV:  17    -0.671926545261E+03    0.90390E-05   -0.55034E-04 17992   0.191E-01    0.582E-02
DAV:  18    -0.671926531500E+03    0.13761E-04   -0.34093E-04 19544   0.132E-01    0.514E-02
DAV:  19    -0.671926493318E+03    0.38182E-04   -0.21131E-04 19864   0.127E-01    0.389E-02
DAV:  20    -0.671926493030E+03    0.28753E-06   -0.34226E-05 10888   0.487E-02
   1 F= -.67192649E+03 E0= -.67192649E+03  d E =-.236985E-28  mag=     4.0000

S2, as DFT relaxed it:
P1; a 5.546, b 8.038, c 12.505, α 89.7, β 78.1, γ 89.4
Cd 0.415 0.259 0.806
Cd 0.498 0.122 0.520
Cd 0.028 0.296 0.354
Cd 0.220 0.198 0.076
Cd 0.666 0.070 0.217
Bi 0.877 0.480 0.930
Bi 0.431 0.726 0.792
Bi 0.007 0.438 0.638
Bi 0.966 0.847 0.419
Bi 0.929 0.024 0.665
Bi 0.313 0.784 0.092
Pb 0.878 0.953 0.940
O 0.093 0.871 0.764
O 0.201 0.507 0.789
O 0.178 0.756 0.945
O 0.711 0.882 0.583
O 0.801 0.072 0.373
O 0.652 0.034 0.811
O 0.724 0.449 0.789
O 0.754 0.650 0.225
O 0.181 0.962 0.517
O 0.464 0.599 0.553
O 0.001 0.953 0.108
O 0.580 0.560 0.254
O 0.192 0.213 0.676
O 0.525 0.005 0.061
O 0.047 0.190 0.926
O 0.765 0.238 0.608
O 0.668 0.725 0.942
O 0.456 0.664 0.467
F 0.365 0.260 0.227
F 0.900 0.312 0.191
F 0.298 0.328 0.459
F 0.919 0.527 0.437
F 0.452 0.399 0.988
F 0.330 0.902 0.285
Cd has 5 or 6 O/F at 2.15–2.46 Å; Bi has 4 to 6 O/F at 2.07–2.51 Å; Pb has 7 O at 2.13–2.37 Å; O–O contacts of 1.21 Å.

The relaxation of S2 on the coarser k-mesh, printed by the script:
step   energy/eV  volume/Å³  force/(eV/Å)  pressure/GPa  cycles
   1  -672.59219    544.398        0.5531         1.869      21
   2   -672.5512     533.57        0.5487         3.049      14
   3  -672.70507    545.193        0.1125        -0.226      16
   4  -672.70388     541.58        0.1076         0.147      13
   5  -672.71439     543.29        0.0235         0.153      13
   6  -672.71516     545.33         0.017        -0.052      13

VASP's OSZICAR for S2, on the final 4×3×2 k-mesh:
       N       E                     dE             d eps       ncg     rms          rms(c)
DAV:   1     0.726721150083E+04    0.72672E+04   -0.16052E+05 14332   0.277E+03
DAV:   2     0.137400410063E+04   -0.58932E+04   -0.55664E+04 13304   0.109E+03
DAV:   3    -0.379634779812E+03   -0.17536E+04   -0.16346E+04 15872   0.597E+02
DAV:   4    -0.768645432908E+03   -0.38901E+03   -0.37074E+03 20390   0.313E+02
DAV:   5    -0.798019222775E+03   -0.29374E+02   -0.28585E+02 20504   0.104E+02
DAV:   6    -0.799520117594E+03   -0.15009E+01   -0.14840E+01 20440   0.216E+01    0.481E+01
DAV:   7    -0.678594247962E+03    0.12093E+03   -0.25623E+01 16856   0.678E+01    0.407E+01
DAV:   8    -0.671788712707E+03    0.68055E+01   -0.73238E+01 22008   0.506E+01    0.316E+01
DAV:   9    -0.672385740215E+03   -0.59703E+00   -0.10904E+01 17624   0.212E+01    0.223E+01
DAV:  10    -0.673804613219E+03   -0.14189E+01   -0.44521E+00 20328   0.166E+01    0.125E+01
DAV:  11    -0.672758141989E+03    0.10465E+01   -0.21881E+00 19464   0.142E+01    0.336E+00
DAV:  12    -0.672704856817E+03    0.53285E-01   -0.11300E+00 21488   0.599E+00    0.943E-01
DAV:  13    -0.672705973145E+03   -0.11163E-02   -0.83304E-02 18968   0.161E+00    0.733E-01
DAV:  14    -0.672706001932E+03   -0.28786E-04   -0.10788E-02 19264   0.752E-01    0.272E-01
DAV:  15    -0.672707956069E+03   -0.19541E-02   -0.40230E-03 19928   0.378E-01    0.162E-01
DAV:  16    -0.672708131744E+03   -0.17567E-03   -0.15862E-03 19736   0.338E-01    0.987E-02
DAV:  17    -0.672708222467E+03   -0.90723E-04   -0.34809E-04 17784   0.129E-01    0.350E-02
DAV:  18    -0.672708233564E+03   -0.11096E-04   -0.11033E-04 15952   0.743E-02    0.284E-02
DAV:  19    -0.672708224039E+03    0.95250E-05   -0.58317E-05 12680   0.879E-02
   1 F= -.67270822E+03 E0= -.67270822E+03  d E =-.487714-131  mag=     4.0000

S6, as DFT relaxed it:
P1; a 5.687, b 7.955, c 12.185, α 97.6, β 101.6, γ 92.3
Cd 0.583 0.784 0.776
Cd 0.490 0.995 0.540
Cd 0.999 0.729 0.376
Cd 0.772 0.796 0.084
Cd 0.346 0.908 0.223
Bi 0.152 0.581 0.944
Bi 0.631 0.268 0.826
Bi 0.048 0.507 0.650
Bi 0.974 0.156 0.427
Bi 0.035 0.948 0.657
Bi 0.820 0.270 0.118
Pb 0.179 0.020 0.970
O 0.741 0.045 0.724
O 0.882 0.446 0.785
O 0.946 0.233 0.954
O 0.196 0.161 0.603
O 0.221 0.965 0.379
O 0.286 0.992 0.810
O 0.322 0.591 0.803
O 0.327 0.351 0.263
O 0.825 0.934 0.483
O 0.480 0.621 0.428
O 0.026 0.040 0.123
O 0.425 0.430 0.205
O 0.837 0.721 0.660
O 0.385 0.821 0.038
O 0.920 0.792 0.919
O 0.273 0.785 0.600
O 0.500 0.187 0.006
O 0.474 0.517 0.490
F 0.663 0.751 0.249
F 0.080 0.670 0.189
F 0.708 0.257 0.540
F 0.954 0.477 0.405
F 0.703 0.509 0.000
F 0.661 0.108 0.244
Cd has 5 or 6 O/F at 2.10–2.48 Å; Bi has 3 to 6 O/F at 2.07–2.33 Å; Pb has 6 O at 2.14–2.23 Å; O–O contacts of 1.21 Å.

The relaxation of S6 on the coarser k-mesh, printed by the script:
step   energy/eV  volume/Å³  force/(eV/Å)  pressure/GPa  cycles
   1  -672.41035    533.069        0.5642          2.04      21
   2  -672.36382    522.466        0.5755         3.119      14
   3  -672.53124    533.984        0.1579         0.387      14
   4  -672.54355    534.965        0.3344        -0.417      13
   5  -672.55501    535.281        0.1851         -0.29      13
   6  -672.55785    533.293        0.1283         0.072      12
   7  -672.55987     533.28        0.1967        -0.005      13
   8  -672.56071    533.702        0.1087        -0.052      13
   9  -672.56099    534.187        0.0744        -0.043      13
  10  -672.56119    534.252        0.0812        -0.071      13
  11   -672.5614    533.973        0.0188        -0.042      13

VASP's OSZICAR for S6, on the final 4×3×2 k-mesh:
       N       E                     dE             d eps       ncg     rms          rms(c)
DAV:   1     0.732408478479E+04    0.73241E+04   -0.16036E+05 14328   0.280E+03
DAV:   2     0.140372109354E+04   -0.59204E+04   -0.55873E+04 13208   0.110E+03
DAV:   3    -0.374886620772E+03   -0.17786E+04   -0.16579E+04 15920   0.600E+02
DAV:   4    -0.767939719191E+03   -0.39305E+03   -0.37474E+03 20280   0.315E+02
DAV:   5    -0.797560092327E+03   -0.29620E+02   -0.28831E+02 20416   0.105E+02
DAV:   6    -0.799086330459E+03   -0.15262E+01   -0.15084E+01 20480   0.220E+01    0.478E+01
DAV:   7    -0.678341581379E+03    0.12074E+03   -0.25627E+01 16976   0.679E+01    0.404E+01
DAV:   8    -0.671602486175E+03    0.67391E+01   -0.72441E+01 21960   0.497E+01    0.313E+01
DAV:   9    -0.672234629019E+03   -0.63214E+00   -0.10601E+01 17720   0.210E+01    0.222E+01
DAV:  10    -0.673608373854E+03   -0.13737E+01   -0.44859E+00 20256   0.168E+01    0.121E+01
DAV:  11    -0.672613059814E+03    0.99531E+00   -0.21109E+00 19328   0.139E+01    0.328E+00
DAV:  12    -0.672560033541E+03    0.53026E-01   -0.10424E+00 21768   0.576E+00    0.873E-01
DAV:  13    -0.672561600676E+03   -0.15671E-02   -0.76349E-02 19032   0.159E+00    0.662E-01
DAV:  14    -0.672561892091E+03   -0.29141E-03   -0.10238E-02 19472   0.739E-01    0.272E-01
DAV:  15    -0.672563686060E+03   -0.17940E-02   -0.33864E-03 19760   0.335E-01    0.143E-01
DAV:  16    -0.672563851986E+03   -0.16593E-03   -0.13887E-03 20384   0.332E-01    0.102E-01
DAV:  17    -0.672563950950E+03   -0.98964E-04   -0.36808E-04 17440   0.138E-01    0.342E-02
DAV:  18    -0.672563965497E+03   -0.14547E-04   -0.95372E-05 15392   0.575E-02    0.293E-02
DAV:  19    -0.672563956435E+03    0.90613E-05   -0.41342E-05 10856   0.791E-02
   1 F= -.67256396E+03 E0= -.67256396E+03  d E =-.310986-145  mag=     4.0000

S11, as DFT relaxed it:
P1; a 5.729, b 7.777, c 12.291, α 99.5, β 101.6, γ 91.0
Cd 0.617 0.827 0.786
Cd 0.508 0.985 0.535
Cd 0.955 0.721 0.353
Cd 0.782 0.806 0.076
Cd 0.362 0.873 0.223
Bi 0.222 0.594 0.950
Bi 0.656 0.311 0.811
Bi 0.106 0.527 0.652
Bi 0.987 0.147 0.423
Bi 0.062 0.964 0.662
Bi 0.730 0.355 0.102
Pb 0.169 0.052 0.971
O 0.759 0.062 0.716
O 0.971 0.433 0.793
O 0.836 0.197 0.953
O 0.217 0.164 0.595
O 0.668 0.524 0.986
O 0.237 0.941 0.376
O 0.301 0.035 0.818
O 0.367 0.623 0.807
O 0.286 0.345 0.276
O 0.854 0.926 0.486
O 0.505 0.628 0.430
O 0.462 0.260 0.285
O 0.875 0.731 0.672
O 0.407 0.862 0.045
O 0.948 0.816 0.925
O 0.312 0.792 0.617
O 0.366 0.285 0.039
O 0.501 0.524 0.493
F 0.614 0.623 0.216
F 0.064 0.656 0.179
F 0.725 0.255 0.534
F 0.986 0.489 0.424
F 0.747 0.961 0.261
F 0.053 0.045 0.139
Cd has 6 O/F at 2.12–2.53 Å; Bi has 3 to 6 O/F at 2.07–2.49 Å; Pb has 6 O/F at 2.08–2.30 Å; O–O contacts of 1.21 Å.

The relaxation of S11 on the coarser k-mesh, printed by the script:
step   energy/eV  volume/Å³  force/(eV/Å)  pressure/GPa  cycles
   1  -672.39742      525.9        0.5826         2.003      21
   2  -672.36859    536.483        0.5732         0.811      25
   3  -672.50216    528.175        0.0894        -0.002      13
   4  -672.50422    527.687        0.1472        -0.054      13
   5  -672.51148    528.401        0.1335        -0.049      13
   6  -672.51286    528.775        0.0877        -0.122      13
   7  -672.51452    528.563        0.1319        -0.115      13
   8   -672.5156    528.226        0.2642        -0.147      13
   9  -672.51684    527.951        0.1056        -0.046      13
  10   -672.5174    528.158        0.0963        -0.057      13
  11  -672.51773    528.254        0.0556        -0.029      12
  12  -672.51773    528.533        0.1245        -0.118      13
  13  -672.51793    528.519        0.0382        -0.088      13

VASP's OSZICAR for S11, on the final 4×3×2 k-mesh:
       N       E                     dE             d eps       ncg     rms          rms(c)
DAV:   1     0.733409849862E+04    0.73341E+04   -0.16012E+05 14268   0.281E+03
DAV:   2     0.139305394367E+04   -0.59410E+04   -0.56082E+04 13280   0.110E+03
DAV:   3    -0.376025883937E+03   -0.17691E+04   -0.16488E+04 15808   0.600E+02
DAV:   4    -0.768013021840E+03   -0.39199E+03   -0.37369E+03 20366   0.317E+02
DAV:   5    -0.797361145885E+03   -0.29348E+02   -0.28567E+02 20216   0.104E+02
DAV:   6    -0.798908235090E+03   -0.15471E+01   -0.15292E+01 20392   0.222E+01    0.476E+01
DAV:   7    -0.678264996000E+03    0.12064E+03   -0.25694E+01 16944   0.681E+01    0.401E+01
DAV:   8    -0.671605974812E+03    0.66590E+01   -0.71993E+01 21968   0.494E+01    0.311E+01
DAV:   9    -0.672217985160E+03   -0.61201E+00   -0.10638E+01 17904   0.210E+01    0.221E+01
DAV:  10    -0.673597363976E+03   -0.13794E+01   -0.47123E+00 20136   0.169E+01    0.121E+01
DAV:  11    -0.672587985601E+03    0.10094E+01   -0.21025E+00 19096   0.141E+01    0.341E+00
DAV:  12    -0.672523895763E+03    0.64090E-01   -0.11113E+00 21680   0.588E+00    0.866E-01
DAV:  13    -0.672524774064E+03   -0.87830E-03   -0.77695E-02 18968   0.160E+00    0.696E-01
DAV:  14    -0.672525372520E+03   -0.59846E-03   -0.10788E-02 19016   0.746E-01    0.257E-01
DAV:  15    -0.672526905340E+03   -0.15328E-02   -0.43626E-03 20128   0.418E-01    0.162E-01
DAV:  16    -0.672527006061E+03   -0.10072E-03   -0.15822E-03 20080   0.320E-01    0.110E-01
DAV:  17    -0.672527143450E+03   -0.13739E-03   -0.39783E-04 17472   0.148E-01    0.385E-02
DAV:  18    -0.672527162423E+03   -0.18973E-04   -0.14986E-04 18312   0.819E-02    0.365E-02
DAV:  19    -0.672527149306E+03    0.13117E-04   -0.62732E-05 13064   0.910E-02    0.216E-02
DAV:  20    -0.672527147362E+03    0.19438E-05   -0.13967E-05  7888   0.345E-02
   1 F= -.67252715E+03 E0= -.67252715E+03  d E =-.164773E-20  mag=     4.0000

S316, as DFT relaxed it:
P1; a 5.566, b 7.481, c 13.111, α 86.8, β 79.4, γ 88.3
Cd 0.127 0.057 0.040
Cd 0.607 0.320 0.176
Cd 0.121 0.550 0.071
Cd 0.457 0.211 0.441
Cd 0.911 0.084 0.563
Bi 0.069 0.511 0.340
Bi 0.367 0.769 0.547
Bi 0.049 0.032 0.306
Bi 0.711 0.280 0.905
Bi 0.312 0.077 0.728
Bi 0.759 0.824 0.895
Pb 0.640 0.785 0.205
O 0.219 0.936 0.436
O 0.860 0.519 0.220
O 0.866 0.793 0.050
O 0.814 0.809 0.344
O 0.853 0.217 0.408
O 0.094 0.891 0.663
O 0.323 0.955 0.184
O 0.358 0.588 0.207
O 0.164 0.514 0.828
O 0.540 0.005 0.567
O 0.859 0.552 0.678
O 0.996 0.067 0.878
O 0.332 0.485 0.757
O 0.833 0.068 0.193
O 0.508 0.034 0.935
O 0.890 0.326 0.027
O 0.283 0.257 0.299
O 0.802 0.548 0.594
F 0.729 0.192 0.716
F 0.196 0.283 0.588
F 0.435 0.658 0.965
F 0.461 0.515 0.419
F 0.380 0.309 0.046
F 0.491 0.825 0.761
Cd has 6 or 7 O/F at 2.16–2.49 Å; Bi has 3 to 6 O/F at 2.08–2.49 Å; Pb has 6 O at 2.18–2.39 Å; O–O contacts of 1.21 Å.

The relaxation of S316 on the coarser k-mesh, printed by the script:
step   energy/eV  volume/Å³  force/(eV/Å)  pressure/GPa  cycles
   1  -671.80419    539.141        0.6232         1.902      21
   2  -671.79372    528.418        0.6434         2.807      14
   3  -671.93456     537.54        0.1872         0.363      14
   4  -671.94304    535.973        0.0967             0      13
   5  -671.94929    536.613        0.1058        -0.142      13
   6  -671.95095    536.326        0.0865        -0.077      13
   7   -671.9521    535.766        0.1124         0.018      13
   8  -671.95334    535.879        0.1651        -0.017      13
   9  -671.95448     536.05        0.1811        -0.056      13
  10  -671.95529     536.04        0.0876        -0.074      13
  11  -671.95579    535.588        0.0232        -0.021      13

VASP's OSZICAR for S316, on the final 4×3×2 k-mesh:
       N       E                     dE             d eps       ncg     rms          rms(c)
DAV:   1     0.731282410346E+04    0.73128E+04   -0.16054E+05 14308   0.279E+03
DAV:   2     0.139248489511E+04   -0.59203E+04   -0.55899E+04 13240   0.110E+03
DAV:   3    -0.374947689688E+03   -0.17674E+04   -0.16475E+04 15856   0.600E+02
DAV:   4    -0.767884348675E+03   -0.39294E+03   -0.37486E+03 20346   0.317E+02
DAV:   5    -0.797376493832E+03   -0.29492E+02   -0.28649E+02 20240   0.105E+02
DAV:   6    -0.798935046154E+03   -0.15586E+01   -0.15403E+01 20472   0.223E+01    0.480E+01
DAV:   7    -0.677862828933E+03    0.12107E+03   -0.26032E+01 16888   0.683E+01    0.406E+01
DAV:   8    -0.671047293303E+03    0.68155E+01   -0.70394E+01 21888   0.490E+01    0.313E+01
DAV:   9    -0.671702234172E+03   -0.65494E+00   -0.10303E+01 17536   0.206E+01    0.221E+01
DAV:  10    -0.673061767056E+03   -0.13595E+01   -0.48751E+00 20352   0.178E+01    0.119E+01
DAV:  11    -0.672026347479E+03    0.10354E+01   -0.21025E+00 19656   0.142E+01    0.353E+00
DAV:  12    -0.671951013835E+03    0.75334E-01   -0.11736E+00 21584   0.628E+00    0.821E-01
DAV:  13    -0.671953215766E+03   -0.22019E-02   -0.88523E-02 18912   0.164E+00    0.648E-01
DAV:  14    -0.671953106055E+03    0.10971E-03   -0.12526E-02 19872   0.838E-01    0.317E-01
DAV:  15    -0.671954576537E+03   -0.14705E-02   -0.46916E-03 19936   0.448E-01    0.202E-01
DAV:  16    -0.671954507823E+03    0.68714E-04   -0.29839E-03 20424   0.474E-01    0.143E-01
DAV:  17    -0.671954533594E+03   -0.25771E-04   -0.78662E-04 18080   0.229E-01    0.594E-02
DAV:  18    -0.671954545994E+03   -0.12400E-04   -0.38424E-04 19896   0.126E-01    0.449E-02
DAV:  19    -0.671954516296E+03    0.29698E-04   -0.60247E-05 13688   0.794E-02    0.209E-02
DAV:  20    -0.671954507684E+03    0.86124E-05   -0.24602E-05  9960   0.418E-02
   1 F= -.67195451E+03 E0= -.67195451E+03  d E =-.129440E-92  mag=     4.0000

S307, as DFT relaxed it:
P1; a 7.459, b 7.744, c 9.321, α 91.1, β 90.9, γ 115.1
Cd 0.561 0.315 0.958
Cd 0.894 0.492 0.642
Cd 0.356 0.431 0.639
Cd 0.902 0.964 0.630
Cd 0.694 0.586 0.314
Bi 0.989 0.232 0.001
Bi 0.343 0.908 0.652
Bi 0.209 0.151 0.320
Bi 0.232 0.638 0.291
Bi 0.548 0.828 0.954
Bi 0.009 0.752 0.989
Pb 0.666 0.057 0.334
O 0.619 0.010 0.559
O 0.106 0.050 0.097
O 0.059 0.786 0.747
O 0.438 0.020 0.867
O 0.899 0.430 0.924
O 0.675 0.643 0.006
O 0.981 0.668 0.218
O 0.919 0.006 0.383
O 0.430 0.703 0.752
O 0.350 0.425 0.404
O 0.349 0.970 0.307
O 0.243 0.098 0.562
O 0.087 0.350 0.208
O 0.277 0.699 0.055
O 0.702 0.082 0.103
O 0.840 0.993 0.864
O 0.536 0.756 0.272
O 0.181 0.664 0.508
F 0.591 0.357 0.721
F 0.023 0.290 0.658
F 0.728 0.657 0.549
F 0.266 0.336 0.893
F 0.778 0.354 0.407
F 0.494 0.311 0.187
Cd has 5 to 7 O/F at 2.15–2.69 Å; Bi has 6 or 7 O/F at 2.05–2.42 Å; Pb has 6 O/F at 2.13–2.18 Å.

The relaxation of S307 on the coarser k-mesh, printed by the script:
step   energy/eV  volume/Å³  force/(eV/Å)  pressure/GPa  cycles
   1  -671.96756    483.624        0.4667         3.235       8
   2  -671.95676    493.337        0.4782         1.702      14
   3  -672.13752    486.208        0.2497         0.868      12
   4  -672.10949     490.02        0.2484        -0.803      13
   5  -672.15904    487.713          0.09        -0.174      12
   6  -672.16382    488.999        0.0633        -0.375      12
   7   -672.1685    487.128        0.0823        -0.072      12
   8  -672.16765    488.152        0.0522        -0.063      12
   9  -672.16981    487.836        0.0195         -0.15      12
  10  -672.20361    487.836        0.1483        -0.209       9
  11  -672.14943    478.131        0.1677         1.306      13
  12  -672.21311    487.196        0.0665         0.104      13
  13  -672.21494    487.501        0.0139         0.004      13

VASP's OSZICAR for S307, on the final 4×4×3 k-mesh:
       N       E                     dE             d eps       ncg     rms          rms(c)
DAV:   1    -0.672945596492E+03   -0.67295E+03   -0.77418E+00 14568   0.246E+01    0.640E+00
DAV:   2    -0.672369538135E+03    0.57606E+00   -0.37997E+00 14976   0.205E+01    0.360E+00
DAV:   3    -0.672201589293E+03    0.16795E+00   -0.64716E-01 16248   0.728E+00    0.122E+00
DAV:   4    -0.672217153783E+03   -0.15564E-01   -0.27332E-01 18032   0.244E+00    0.760E-01
DAV:   5    -0.672214385248E+03    0.27685E-02   -0.25346E-02 15592   0.141E+00    0.371E-01
DAV:   6    -0.672215069737E+03   -0.68449E-03   -0.75126E-03 18736   0.469E-01    0.159E-01
DAV:   7    -0.672214934108E+03    0.13563E-03   -0.13602E-03 18000   0.294E-01    0.674E-02
DAV:   8    -0.672214946113E+03   -0.12005E-04   -0.31410E-04 16800   0.120E-01    0.410E-02
DAV:   9    -0.672214940694E+03    0.54181E-05   -0.24049E-05  8920   0.393E-02
   1 F= -.67221494E+03 E0= -.67221494E+03  d E =-.228740E-26

S311, as DFT relaxed it:
P1; a 7.335, b 7.806, c 9.519, α 86.9, β 88.1, γ 63.4
Cd 0.265 0.199 0.011
Cd 0.392 0.422 0.353
Cd 0.919 0.905 0.342
Cd 0.077 0.091 0.692
Cd 0.608 0.017 0.701
Bi 0.281 0.689 0.986
Bi 0.731 0.283 0.018
Bi 0.929 0.357 0.323
Bi 0.396 0.943 0.377
Bi 0.744 0.787 0.038
Bi 0.082 0.580 0.716
Pb 0.598 0.549 0.644
O 0.451 0.455 0.124
O 0.231 0.233 0.247
O 0.614 0.092 0.963
O 0.670 0.868 0.242
O 0.008 0.812 0.095
O 0.833 0.495 0.111
O 0.064 0.108 0.458
O 0.824 0.181 0.225
O 0.333 0.508 0.584
O 0.465 0.848 0.602
O 0.647 0.509 0.415
O 0.785 0.741 0.824
O 0.417 0.866 0.027
O 0.563 0.513 0.868
O 0.928 0.445 0.633
O 0.003 0.169 0.921
O 0.174 0.490 0.922
O 0.162 0.799 0.785
F 0.910 0.832 0.574
F 0.028 0.568 0.371
F 0.730 0.226 0.677
F 0.258 0.752 0.310
F 0.545 0.125 0.458
F 0.291 0.211 0.747
Cd has 6 or 7 O/F at 2.17–2.60 Å; Bi has 6 O/F at 2.00–2.34 Å; Pb has 6 O/F at 2.11–2.27 Å.

The relaxation of S311 on the coarser k-mesh, printed by the script:
step   energy/eV  volume/Å³  force/(eV/Å)  pressure/GPa  cycles
   1  -672.03671    479.718        0.5269         3.322       8
   2  -672.20668    485.413        0.0919         0.339      13
   3  -672.20699    487.534        0.0544        -0.066      13
   4   -672.2119    486.893        0.0156        -0.073      12
   5  -672.21607    486.893        0.1108        -0.104       8
   6  -672.16774    477.632        0.1428         1.305      13
   7  -672.21928    486.138        0.0204         0.146      13
   8  -672.21977    486.713        0.0072        -0.011      12

VASP's OSZICAR for S311, on the final 4×4×3 k-mesh:
       N       E                     dE             d eps       ncg     rms          rms(c)
DAV:   1    -0.672312396772E+03   -0.67231E+03   -0.61009E+00 15120   0.187E+01    0.372E+00
DAV:   2    -0.672222585416E+03    0.89811E-01   -0.77583E-01 18104   0.709E+00    0.141E+00
DAV:   3    -0.672218876529E+03    0.37089E-02   -0.11028E-01 18744   0.255E+00    0.795E-01
DAV:   4    -0.672219492291E+03   -0.61576E-03   -0.20265E-02 18160   0.932E-01    0.463E-01
DAV:   5    -0.672219769621E+03   -0.27733E-03   -0.45907E-03 16648   0.635E-01    0.126E-01
DAV:   6    -0.672219750429E+03    0.19192E-04   -0.64973E-04 17048   0.273E-01    0.529E-02
DAV:   7    -0.672219770377E+03   -0.19949E-04   -0.21839E-04 17336   0.870E-02    0.342E-02
DAV:   8    -0.672219770950E+03   -0.57248E-06   -0.25488E-05  9216   0.425E-02
   1 F= -.67221977E+03 E0= -.67221977E+03  d E =-.161790E-20

S736, as DFT relaxed it:
P1; a 7.496, b 7.730, c 9.172, α 89.8, β 90.0, γ 61.9
Cd 0.614 0.825 0.847
Cd 0.812 0.486 0.554
Cd 0.961 0.158 0.192
Cd 0.157 0.803 0.875
Cd 0.315 0.500 0.542
Bi 0.448 0.680 0.206
Bi 0.975 0.692 0.199
Bi 0.778 0.012 0.543
Bi 0.294 0.014 0.530
Bi 0.165 0.266 0.859
Bi 0.622 0.337 0.875
Pb 0.463 0.164 0.212
O 0.510 0.209 0.443
O 0.218 0.144 0.322
O 0.610 0.834 0.226
O 0.557 0.605 0.989
O 0.335 0.752 0.428
O 0.948 0.176 0.889
O 0.303 0.946 0.753
O 0.563 0.496 0.685
O 0.960 0.147 0.553
O 0.873 0.957 0.327
O 0.647 0.093 0.754
O 0.323 0.489 0.234
O 0.674 0.207 0.084
O 0.161 0.847 0.115
O 0.294 0.456 0.887
O 0.201 0.294 0.634
O 0.378 0.075 0.005
O 0.630 0.838 0.563
F 0.723 0.451 0.310
F 0.008 0.572 0.430
F 0.038 0.771 0.652
F 0.892 0.534 0.793
F 0.023 0.392 0.078
F 0.874 0.812 0.967
Cd has 6 or 7 O/F at 2.19–2.61 Å; Bi has 6 or 7 O/F at 2.06–2.45 Å; Pb has 6 O at 2.12–2.26 Å.

The relaxation of S736 on the coarser k-mesh, printed by the script:
step   energy/eV  volume/Å³  force/(eV/Å)  pressure/GPa  cycles
   1  -671.83788    459.209        0.3848         3.678       8
   2  -672.01023    467.202        0.0977         0.608      12
   3  -672.01371    469.164        0.0659        -0.277      13
   4  -672.02069    468.702        0.0224        -0.126      13

VASP's OSZICAR for S736, on the final 4×4×3 k-mesh:
       N       E                     dE             d eps       ncg     rms          rms(c)
DAV:   1    -0.672133349790E+03   -0.67213E+03   -0.63104E+00 14008   0.200E+01    0.365E+00
DAV:   2    -0.672009622608E+03    0.12373E+00   -0.89239E-01 15640   0.970E+00    0.169E+00
DAV:   3    -0.672008206696E+03    0.14159E-02   -0.26605E-01 18536   0.362E+00    0.946E-01
DAV:   4    -0.672009640738E+03   -0.14340E-02   -0.38637E-02 18760   0.117E+00    0.475E-01
DAV:   5    -0.672010116156E+03   -0.47542E-03   -0.57419E-03 18048   0.584E-01    0.199E-01
DAV:   6    -0.672010231120E+03   -0.11496E-03   -0.12196E-03 16040   0.278E-01    0.525E-02
DAV:   7    -0.672010241509E+03   -0.10389E-04   -0.16016E-04 16264   0.105E-01    0.322E-02
DAV:   8    -0.672010245828E+03   -0.43194E-05   -0.18635E-05  7968   0.437E-02
   1 F= -.67201025E+03 E0= -.67201025E+03  d E =-.315279E-17

S809, as DFT relaxed it:
P1; a 7.491, b 7.648, c 9.281, α 89.7, β 89.7, γ 61.9
Cd 0.431 0.201 0.157
Cd 0.254 0.501 0.468
Cd 0.115 0.836 0.808
Cd 0.936 0.168 0.112
Cd 0.793 0.510 0.458
Bi 0.118 0.332 0.794
Bi 0.584 0.362 0.780
Bi 0.799 0.962 0.429
Bi 0.290 0.004 0.466
Bi 0.447 0.669 0.135
Bi 0.949 0.681 0.116
Pb 0.605 0.822 0.792
O 0.225 0.526 0.716
O 0.763 0.784 0.580
O 0.351 0.862 0.662
O 0.440 0.142 0.799
O 0.158 0.420 0.010
O 0.100 0.280 0.559
O 0.133 0.828 0.092
O 0.382 0.480 0.247
O 0.969 0.628 0.338
O 0.110 0.865 0.429
O 0.756 0.973 0.203
O 0.802 0.505 0.757
O 0.845 0.822 0.914
O 0.025 0.141 0.881
O 0.765 0.534 0.119
O 0.500 0.784 0.331
O 0.452 0.656 0.903
O 0.478 0.145 0.436
F 0.544 0.477 0.550
F 0.804 0.236 0.352
F 0.165 0.176 0.265
F 0.832 0.092 0.631
F 0.440 0.940 0.050
F 0.625 0.288 0.019
Cd has 6 or 7 O/F at 2.16–2.64 Å; Bi has 6 or 7 O/F at 2.02–2.46 Å; Pb has 6 O at 2.13–2.31 Å.

The relaxation of S809 on the coarser k-mesh, printed by the script:
step   energy/eV  volume/Å³  force/(eV/Å)  pressure/GPa  cycles
   1  -671.83798    459.567         0.454         3.645       8
   2  -671.99518    467.612         0.093         0.385      13
   3  -671.98896    470.052        0.0836        -0.343      12
   4  -672.00323    468.948        0.0235        -0.013      12

VASP's OSZICAR for S809, on the final 4×4×3 k-mesh:
       N       E                     dE             d eps       ncg     rms          rms(c)
DAV:   1    -0.672099108320E+03   -0.67210E+03   -0.63462E+00 14224   0.198E+01    0.343E+00
DAV:   2    -0.671996019870E+03    0.10309E+00   -0.86731E-01 16208   0.929E+00    0.165E+00
DAV:   3    -0.671994843633E+03    0.11762E-02   -0.22708E-01 18248   0.342E+00    0.918E-01
DAV:   4    -0.671995405684E+03   -0.56205E-03   -0.33495E-02 18128   0.117E+00    0.478E-01
DAV:   5    -0.671996005010E+03   -0.59933E-03   -0.58103E-03 18352   0.561E-01    0.197E-01
DAV:   6    -0.671996104706E+03   -0.99697E-04   -0.87414E-04 16072   0.256E-01    0.610E-02
DAV:   7    -0.671996111037E+03   -0.63309E-05   -0.17531E-04 16536   0.109E-01    0.337E-02
DAV:   8    -0.671996114371E+03   -0.33345E-05   -0.26196E-05  8848   0.471E-02
   1 F= -.67199611E+03 E0= -.67199611E+03  d E =-.866170E-32
